# A comparison of methods: AlAsXeO5 (part 2 of 2)

The nominal charges in AlAsXeO5 are Al +3, As +5, Xe +2 and O -2.

VASP's OUTCAR for polymorph S8, relaxed in r2SCAN+D3(BJ)
  FREE ENERGIE OF THE ION-ELECTRON SYSTEM (eV)
  ---------------------------------------------------
  free  energy   TOTEN  =      -709.70027803 eV
  energy  without entropy=     -709.70027803  energy(sigma->0) =     -709.70027803
 Edisp (eV)   -3.90731
  in kB      -1.31997    -1.26240    -0.70740    -0.00047    -0.02996    -0.00097
  external pressure =       -1.10 kB  Pullay stress =        0.00 kB
 VOLUME and BASIS-vectors are now :
 -----------------------------------------------------------------------------
  energy-cutoff  :      600.00
  volume of cell :     1316.41
      direct lattice vectors                 reciprocal lattice vectors
     5.537950713 -0.000104365 -0.000620685     0.180574464  0.000002955  0.020113115
    -0.000191068  9.609529911  0.000303535     0.000002428  0.104063232  0.004162475
    -2.755273968 -0.989396717 24.736847118     0.000004531 -0.000001277  0.040425977
  length of vectors
     5.537950748  9.609529918 24.909477029     0.181691152  0.104146447  0.040425978

VASP's OUTCAR for polymorph S8, relaxed in r2SCAN+D4
  FREE ENERGIE OF THE ION-ELECTRON SYSTEM (eV)
  ---------------------------------------------------
  free  energy   TOTEN  =      -709.75108671 eV
  energy  without entropy=     -709.75108671  energy(sigma->0) =     -709.75108671
  Edisp (eV):   -3.94948
  in kB      -1.55459    -1.51823    -0.47922    -0.00217    -0.04920    -0.00171
  external pressure =       -1.18 kB  Pullay stress =        0.00 kB
 VOLUME and BASIS-vectors are now :
 -----------------------------------------------------------------------------
  energy-cutoff  :      600.00
  volume of cell :     1320.70
      direct lattice vectors                 reciprocal lattice vectors
     5.538712884 -0.000093986 -0.000571763     0.180549432  0.000001722  0.020051532
    -0.000173061  9.610725867  0.000732902     0.000002194  0.104050097  0.004145529
    -2.755441467 -0.988446659 24.810827378     0.000004161 -0.000003074  0.040305324
  length of vectors
     5.538712914  9.610725896 24.982926963     0.181659465  0.104132647  0.040305324

VASP's OUTCAR for polymorph S8, relaxed in r2SCAN+rVV10
  FREE ENERGIE OF THE ION-ELECTRON SYSTEM (eV)
  ---------------------------------------------------
  free  energy   TOTEN  =      -689.43968505 eV
  energy  without entropy=     -689.43968505  energy(sigma->0) =     -689.43968505
  in kB      -2.03709    -2.02377    -1.51365    -0.00503    -0.02491    -0.00490
  external pressure =       -1.86 kB  Pullay stress =        0.00 kB
 VOLUME and BASIS-vectors are now :
 -----------------------------------------------------------------------------
  energy-cutoff  :      600.00
  volume of cell :     1283.96
      direct lattice vectors                 reciprocal lattice vectors
     5.537786033 -0.000116149  0.001695420     0.180583869  0.000014034 -0.020541475
     0.000189123  9.607721300  0.008226587     0.000003463  0.104086532 -0.004180914
     2.745139922  0.969302886 24.133689510    -0.000012687 -0.000035482  0.041438721
  length of vectors
     5.537786294  9.607724824 24.308646828     0.181748415  0.104170467  0.041438738

VASP's OUTCAR for polymorph S123, relaxed in r2SCAN+D3(BJ)
  FREE ENERGIE OF THE ION-ELECTRON SYSTEM (eV)
  ---------------------------------------------------
  free  energy   TOTEN  =      -531.76107381 eV
  energy  without entropy=     -531.76107381  energy(sigma->0) =     -531.76107381
 Edisp (eV)   -2.82096
  in kB      -1.75822    -1.77224    -1.72776     0.00744    -0.02066     0.06520
  external pressure =       -1.75 kB  Pullay stress =        0.00 kB
 VOLUME and BASIS-vectors are now :
 -----------------------------------------------------------------------------
  energy-cutoff  :      600.00
  volume of cell :     1033.41
      direct lattice vectors                 reciprocal lattice vectors
     5.648962332  0.000000000  0.000000000     0.177023662  0.038299953  0.033694354
    -2.809878859 12.987353804 -0.000000000     0.000000000  0.076997979  0.004847999
    -2.489203913 -0.886886855 14.085912529     0.000000000  0.000000000  0.070992916
  length of vectors
     5.648962332 13.287843242 14.331630619     0.184226960  0.077150450  0.070992916

VASP's OUTCAR for polymorph S123, relaxed in r2SCAN+D4
  FREE ENERGIE OF THE ION-ELECTRON SYSTEM (eV)
  ---------------------------------------------------
  free  energy   TOTEN  =      -531.81238115 eV
  energy  without entropy=     -531.81238115  energy(sigma->0) =     -531.81238115
  Edisp (eV):   -2.85747
  in kB      -1.98907    -2.08936    -1.84140     0.01062     0.00389     0.03372
  external pressure =       -1.97 kB  Pullay stress =        0.00 kB
 VOLUME and BASIS-vectors are now :
 -----------------------------------------------------------------------------
  energy-cutoff  :      600.00
  volume of cell :     1041.45
      direct lattice vectors                 reciprocal lattice vectors
     5.648965693  0.000000000 -0.000000000     0.177023557  0.038340705  0.033573515
    -2.813357379 12.989602849  0.000000000    -0.000000000  0.076984648  0.004896901
    -2.496234707 -0.902794350 14.192917151     0.000000000 -0.000000000  0.070457679
  length of vectors
     5.648965693 13.290777326 14.439013907     0.184213274  0.077140234  0.070457679

VASP's OUTCAR for polymorph S123, relaxed in r2SCAN+rVV10
  FREE ENERGIE OF THE ION-ELECTRON SYSTEM (eV)
  ---------------------------------------------------
  free  energy   TOTEN  =      -516.44808949 eV
  energy  without entropy=     -516.44808949  energy(sigma->0) =     -516.44808949
  in kB      -1.77309    -1.70019    -1.51451    -0.03143     0.02944     0.04125
  external pressure =       -1.66 kB  Pullay stress =        0.00 kB
 VOLUME and BASIS-vectors are now :
 -----------------------------------------------------------------------------
  energy-cutoff  :      600.00
  volume of cell :     1007.31
      direct lattice vectors                 reciprocal lattice vectors
     5.647562996  0.002861297  0.007251464     0.177003993  0.038586960  0.034253533
    -2.808454992 12.926552470 -0.049297623    -0.000045164  0.077368056  0.004646810
    -2.488881392 -0.830073617 13.796298428    -0.000093196  0.000256174  0.072481811
  length of vectors
     5.647568377 13.228212595 14.043553792     0.184371016  0.077507490  0.072482323

VASP's OUTCAR for polymorph S147, relaxed in r2SCAN+D3(BJ)
  FREE ENERGIE OF THE ION-ELECTRON SYSTEM (eV)
  ---------------------------------------------------
  free  energy   TOTEN  =      -708.87691462 eV
  energy  without entropy=     -708.87691462  energy(sigma->0) =     -708.87691462
 Edisp (eV)   -3.67312
  in kB      -1.28785    -1.40273    -1.34995     0.05588     0.07512    -0.00675
  external pressure =       -1.35 kB  Pullay stress =        0.00 kB
 VOLUME and BASIS-vectors are now :
 -----------------------------------------------------------------------------
  energy-cutoff  :      600.00
  volume of cell :     1424.17
      direct lattice vectors                 reciprocal lattice vectors
     5.648092748 -0.001796381  0.000242343     0.177059430  0.028920229  0.015963286
    -2.720897135 16.636597450  0.039232869     0.000017669  0.060033013  0.033212200
     0.003105041 -8.374470706 15.137348760    -0.000002880 -0.000156056  0.065975432
  length of vectors
     5.648093039 16.857674666 17.299453654     0.180114541  0.068607675  0.065975616

VASP's OUTCAR for polymorph S147, relaxed in r2SCAN+D4
  FREE ENERGIE OF THE ION-ELECTRON SYSTEM (eV)
  ---------------------------------------------------
  free  energy   TOTEN  =      -708.95328692 eV
  energy  without entropy=     -708.95328692  energy(sigma->0) =     -708.95328692
  Edisp (eV):   -3.74459
  in kB      -0.95769    -0.72527    -0.86133     0.01289    -0.02452    -0.01891
  external pressure =       -0.85 kB  Pullay stress =        0.00 kB
 VOLUME and BASIS-vectors are now :
 -----------------------------------------------------------------------------
  energy-cutoff  :      600.00
  volume of cell :     1430.00
      direct lattice vectors                 reciprocal lattice vectors
     5.648682032  0.000907250  0.000102271     0.177036794 -0.028877954  0.016045858
     2.733822569 16.688287890 -0.128604834    -0.000008981  0.059667497 -0.033250591
     0.003993764  8.417606609 15.105219646    -0.000001275  0.000508201  0.065919079
  length of vectors
     5.648682106 16.911217512 17.292303997     0.180092844  0.068306750  0.065921038

VASP's OUTCAR for polymorph S147, relaxed in r2SCAN+rVV10
  FREE ENERGIE OF THE ION-ELECTRON SYSTEM (eV)
  ---------------------------------------------------
  free  energy   TOTEN  =      -688.43334602 eV
  energy  without entropy=     -688.43334602  energy(sigma->0) =     -688.43334602
  in kB      -1.67019    -1.45262    -1.72983     0.05369    -0.08156    -0.01473
  external pressure =       -1.62 kB  Pullay stress =        0.00 kB
 VOLUME and BASIS-vectors are now :
 -----------------------------------------------------------------------------
  energy-cutoff  :      600.00
  volume of cell :     1394.76
      direct lattice vectors                 reciprocal lattice vectors
     5.647911024  0.008010626 -0.004397832     0.177110725 -0.029291766  0.016137962
     2.707600420 16.408370012  0.067236700    -0.000112918  0.061101312 -0.033719655
     0.002311912  8.327101741 15.089021031     0.000052124 -0.000280805  0.066428310
  length of vectors
     5.647918417 16.630400694 17.234244527     0.180240535  0.069788238  0.066428924

VASP's OUTCAR for polymorph S111, relaxed in r2SCAN+D3(BJ)
  FREE ENERGIE OF THE ION-ELECTRON SYSTEM (eV)
  ---------------------------------------------------
  free  energy   TOTEN  =      -531.85198979 eV
  energy  without entropy=     -531.85198979  energy(sigma->0) =     -531.85198979
 Edisp (eV)   -2.86787
  in kB      -1.57110    -1.56041    -1.14281     0.04778    -0.03900     0.00409
  external pressure =       -1.42 kB  Pullay stress =        0.00 kB
 VOLUME and BASIS-vectors are now :
 -----------------------------------------------------------------------------
  energy-cutoff  :      600.00
  volume of cell :     1010.50
      direct lattice vectors                 reciprocal lattice vectors
     5.667291134 -0.000816968  0.000049917     0.176445550 -0.038392607  0.006706737
     2.829815114 13.006744290  0.008131370     0.000011204  0.076889279 -0.013637809
     0.007998013  2.431683134 13.709713167    -0.000000649 -0.000045464  0.072949051
  length of vectors
     5.667291194 13.311022377 13.923698573     0.180698657  0.078089379  0.072949065

VASP's OUTCAR for polymorph S111, relaxed in r2SCAN+D4
  FREE ENERGIE OF THE ION-ELECTRON SYSTEM (eV)
  ---------------------------------------------------
  free  energy   TOTEN  =      -531.89604902 eV
  energy  without entropy=     -531.89604902  energy(sigma->0) =     -531.89604902
  Edisp (eV):   -2.90475
  in kB      -1.51571    -1.58481    -0.91181     0.05795    -0.04410     0.00790
  external pressure =       -1.34 kB  Pullay stress =        0.00 kB
 VOLUME and BASIS-vectors are now :
 -----------------------------------------------------------------------------
  energy-cutoff  :      600.00
  volume of cell :     1014.69
      direct lattice vectors                 reciprocal lattice vectors
     5.666484392 -0.001069337  0.000379368     0.176468577 -0.038371946  0.006673690
     2.828835868 13.011161858  0.009434922     0.000015415  0.076863591 -0.013590907
     0.008671341  2.433713189 13.763913598    -0.000004874 -0.000051631  0.072662887
  length of vectors
     5.666484506 13.315131779 13.977422961     0.180715531  0.078055907  0.072662905

VASP's OUTCAR for polymorph S111, relaxed in r2SCAN+rVV10
  FREE ENERGIE OF THE ION-ELECTRON SYSTEM (eV)
  ---------------------------------------------------
  free  energy   TOTEN  =      -516.57412292 eV
  energy  without entropy=     -516.57412292  energy(sigma->0) =     -516.57412292
  in kB      -1.13761    -1.20399    -1.13523     0.03166    -0.00118     0.03741
  external pressure =       -1.16 kB  Pullay stress =        0.00 kB
 VOLUME and BASIS-vectors are now :
 -----------------------------------------------------------------------------
  energy-cutoff  :      600.00
  volume of cell :      986.15
      direct lattice vectors                 reciprocal lattice vectors
     5.667232870 -0.000015521  0.001161874     0.176451449 -0.038620859  0.006839144
     2.831687200 12.938167570  0.004070200     0.000003047  0.077294382 -0.013831406
     0.005476432  2.406779778 13.449866873    -0.000015244 -0.000020055  0.074353773
  length of vectors
     5.667232989 13.244419543 13.663511181     0.180758011  0.078522158  0.074353777

VASP's OUTCAR for Xe, relaxed in r2SCAN+D3(BJ)
  FREE ENERGIE OF THE ION-ELECTRON SYSTEM (eV)
  ---------------------------------------------------
  free  energy   TOTEN  =       -23.94320589 eV
  energy  without entropy=      -23.94320589  energy(sigma->0) =      -23.94320589
 Edisp (eV)   -0.08506
  in kB      -0.12531    -0.12531    -0.12531    -0.00000    -0.00000     0.00000
  external pressure =       -0.13 kB  Pullay stress =        0.00 kB
 VOLUME and BASIS-vectors are now :
 -----------------------------------------------------------------------------
  energy-cutoff  :      600.00
  volume of cell :       61.34
      direct lattice vectors                 reciprocal lattice vectors
     0.000000000  3.130199714  3.130199714    -0.159734217  0.159734217  0.159734217
     3.130199714 -0.000000000  3.130199714     0.159734217 -0.159734217  0.159734217
     3.130199714  3.130199714 -0.000000000     0.159734217  0.159734217 -0.159734217
  length of vectors
     4.426770888  4.426770888  4.426770888     0.276667779  0.276667779  0.276667779

VASP's OUTCAR for Xe, relaxed in r2SCAN+D4
  FREE ENERGIE OF THE ION-ELECTRON SYSTEM (eV)
  ---------------------------------------------------
  free  energy   TOTEN  =       -23.92779488 eV
  energy  without entropy=      -23.92779488  energy(sigma->0) =      -23.92779488
  Edisp (eV):   -0.06844
  in kB      -0.08469    -0.08469    -0.08469    -0.00000     0.00000     0.00000
  external pressure =       -0.08 kB  Pullay stress =        0.00 kB
 VOLUME and BASIS-vectors are now :
 -----------------------------------------------------------------------------
  energy-cutoff  :      600.00
  volume of cell :       62.32
      direct lattice vectors                 reciprocal lattice vectors
     0.000000000  3.146809159  3.146809159    -0.158891110  0.158891110  0.158891110
     3.146809159 -0.000000000  3.146809159     0.158891110 -0.158891110  0.158891110
     3.146809159  3.146809159 -0.000000000     0.158891110  0.158891110 -0.158891110
  length of vectors
     4.450260191  4.450260191  4.450260191     0.275207475  0.275207475  0.275207475

VASP's OUTCAR for Xe, relaxed in r2SCAN+rVV10
  FREE ENERGIE OF THE ION-ELECTRON SYSTEM (eV)
  ---------------------------------------------------
  free  energy   TOTEN  =       -23.42334186 eV
  energy  without entropy=      -23.42334186  energy(sigma->0) =      -23.42334186
  in kB      -0.16339    -0.16339    -0.16339    -0.00000     0.00000    -0.00000
  external pressure =       -0.16 kB  Pullay stress =        0.00 kB
 VOLUME and BASIS-vectors are now :
 -----------------------------------------------------------------------------
  energy-cutoff  :      600.00
  volume of cell :       57.61
      direct lattice vectors                 reciprocal lattice vectors
     0.000000000  3.065376540  3.065376540    -0.163112098  0.163112098  0.163112098
     3.065376540 -0.000000000  3.065376540     0.163112098 -0.163112098  0.163112098
     3.065376540  3.065376540 -0.000000000     0.163112098  0.163112098 -0.163112098
  length of vectors
     4.335097077  4.335097077  4.335097077     0.282518442  0.282518442  0.282518442

VASP's OUTCAR for AlAsO4, relaxed in r2SCAN+D3(BJ)
  FREE ENERGIE OF THE ION-ELECTRON SYSTEM (eV)
  ---------------------------------------------------
  free  energy   TOTEN  =      -176.98937174 eV
  energy  without entropy=     -176.98937174  energy(sigma->0) =     -176.98937174
 Edisp (eV)   -1.28651
  in kB      -1.91182    -1.91182    -1.89983     0.00000     0.00000     0.00000
  external pressure =       -1.91 kB  Pullay stress =        0.00 kB
 VOLUME and BASIS-vectors are now :
 -----------------------------------------------------------------------------
  energy-cutoff  :      600.00
  volume of cell :      241.28
      direct lattice vectors                 reciprocal lattice vectors
     4.985130483  0.000000000  0.000000000     0.200596555  0.115814475 -0.000000000
    -2.492565241  4.317249639  0.000000000     0.000000000  0.231628950  0.000000000
     0.000000000  0.000000000 11.210864343     0.000000000 -0.000000000  0.089199188
  length of vectors
     4.985130483  4.985130483 11.210864343     0.231628950  0.231628950  0.089199188

VASP's OUTCAR for AlAsO4, relaxed in r2SCAN+D4
  FREE ENERGIE OF THE ION-ELECTRON SYSTEM (eV)
  ---------------------------------------------------
  free  energy   TOTEN  =      -177.04427257 eV
  energy  without entropy=     -177.04427257  energy(sigma->0) =     -177.04427257
  Edisp (eV):   -1.34077
  in kB      -1.90761    -1.90761    -1.90528    -0.00000    -0.00000    -0.00000
  external pressure =       -1.91 kB  Pullay stress =        0.00 kB
 VOLUME and BASIS-vectors are now :
 -----------------------------------------------------------------------------
  energy-cutoff  :      600.00
  volume of cell :      241.41
      direct lattice vectors                 reciprocal lattice vectors
     4.986241524  0.000000000  0.000000000     0.200551858  0.115788669 -0.000000000
    -2.493120762  4.318211829  0.000000000     0.000000000  0.231577338  0.000000000
     0.000000000  0.000000000 11.211668730     0.000000000 -0.000000000  0.089192789
  length of vectors
     4.986241524  4.986241524 11.211668730     0.231577338  0.231577338  0.089192789

VASP's OUTCAR for AlAsO4, relaxed in r2SCAN+rVV10
  FREE ENERGIE OF THE ION-ELECTRON SYSTEM (eV)
  ---------------------------------------------------
  free  energy   TOTEN  =      -171.64921124 eV
  energy  without entropy=     -171.64921124  energy(sigma->0) =     -171.64921124
  in kB      -1.57911    -1.57911    -1.41393     0.00000     0.00000     0.00000
  external pressure =       -1.52 kB  Pullay stress =        0.00 kB
 VOLUME and BASIS-vectors are now :
 -----------------------------------------------------------------------------
  energy-cutoff  :      600.00
  volume of cell :      239.20
      direct lattice vectors                 reciprocal lattice vectors
     4.967167930 -0.000000000  0.000000000     0.201321963  0.116233290 -0.000000000
    -2.483583965  4.301693612  0.000000000     0.000000000  0.232466579 -0.000000000
     0.000000000  0.000000000 11.194731626    -0.000000000 -0.000000000  0.089327733
  length of vectors
     4.967167930  4.967167930 11.194731626     0.232466579  0.232466579  0.089327733

VASP's OUTCAR for O, relaxed in r2SCAN+D3(BJ)
  FREE ENERGIE OF THE ION-ELECTRON SYSTEM (eV)
  ---------------------------------------------------
  free  energy   TOTEN  =       -24.25300967 eV
  energy  without entropy=      -24.25300967  energy(sigma->0) =      -24.25300967
 Edisp (eV)   -0.08713
  in kB      -3.20528    -3.14557    -3.21902    -0.13137     0.04076    -0.02627
  external pressure =       -3.19 kB  Pullay stress =        0.00 kB
 VOLUME and BASIS-vectors are now :
 -----------------------------------------------------------------------------
  energy-cutoff  :      600.00
  volume of cell :       72.80
      direct lattice vectors                 reciprocal lattice vectors
     3.386716508  0.029855175 -0.004464203     0.296272994 -0.108797320  0.032363513
     1.420447709  3.866172717 -0.006521754    -0.002393096  0.259396781 -0.080731551
     0.028273847  1.735597469  5.575772153     0.000234410  0.000216298  0.179278840
  length of vectors
     3.386851040  4.118859758  5.839720292     0.317272660  0.271679959  0.179279124

VASP's OUTCAR for O, relaxed in r2SCAN+D4
  FREE ENERGIE OF THE ION-ELECTRON SYSTEM (eV)
  ---------------------------------------------------
  free  energy   TOTEN  =       -24.25543989 eV
  energy  without entropy=      -24.25543989  energy(sigma->0) =      -24.25543989
  Edisp (eV):   -0.08950
  in kB      -3.19675    -3.14850    -3.21228    -0.13262     0.04159    -0.02676
  external pressure =       -3.19 kB  Pullay stress =        0.00 kB
 VOLUME and BASIS-vectors are now :
 -----------------------------------------------------------------------------
  energy-cutoff  :      600.00
  volume of cell :       72.86
      direct lattice vectors                 reciprocal lattice vectors
     3.388259768  0.030064873 -0.004207612     0.296142269 -0.108794057  0.032335431
     1.421321041  3.867025076 -0.006305513    -0.002401495  0.259347769 -0.080717951
     0.028818933  1.736105656  5.577271424     0.000220701  0.000211135  0.179232282
  length of vectors
     3.388395764  4.119960704  5.841305498     0.317146607  0.271629196  0.179232543

VASP's OUTCAR for O, relaxed in r2SCAN+rVV10
  FREE ENERGIE OF THE ION-ELECTRON SYSTEM (eV)
  ---------------------------------------------------
  free  energy   TOTEN  =       -23.27179206 eV
  energy  without entropy=      -23.27179206  energy(sigma->0) =      -23.27179206
  in kB      -2.81795    -2.31943    -2.88054     0.15955     0.01772     0.00151
  external pressure =       -2.67 kB  Pullay stress =        0.00 kB
 VOLUME and BASIS-vectors are now :
 -----------------------------------------------------------------------------
  energy-cutoff  :      600.00
  volume of cell :       65.97
      direct lattice vectors                 reciprocal lattice vectors
     3.250532022 -0.119670653  0.029011380     0.302885213 -0.121365577  0.032332714
     1.467118585  3.696587009  0.132060999     0.010572812  0.269002622 -0.074989331
     0.026622899  1.521022260  5.459982747    -0.001865093 -0.005861515  0.184792736
  length of vectors
     3.252863531  3.979275382  5.667947520     0.327893977  0.279459469  0.184895081

VASP's OUTCAR for O2 gas, relaxed in r2SCAN+D3(BJ)
  FREE ENERGIE OF THE ION-ELECTRON SYSTEM (eV)
  ---------------------------------------------------
  free  energy   TOTEN  =       -12.04109698 eV
  energy  without entropy=      -12.04109698  energy(sigma->0) =      -12.04109698
 Edisp (eV)   -0.00177
  in kB      -0.03931    -0.03340    -0.06119    -0.00003    -0.00231     0.00131
  external pressure =       -0.04 kB  Pullay stress =        0.00 kB
 VOLUME and BASIS-vectors are now :
 -----------------------------------------------------------------------------
  energy-cutoff  :      600.00
  volume of cell :     1634.34
      direct lattice vectors                 reciprocal lattice vectors
    11.284980000 -0.000000000 -0.000000000     0.088613360 -0.000000000 -0.000000000
     0.000000000 11.338940000  0.000000000     0.000000000  0.088191665 -0.000000000
     0.000000000  0.000000000 12.772320000    -0.000000000 -0.000000000  0.078294311
  length of vectors
    11.284980000 11.338940000 12.772320000     0.088613360  0.088191665  0.078294311

VASP's OUTCAR for O2 gas, relaxed in r2SCAN+D4
  FREE ENERGIE OF THE ION-ELECTRON SYSTEM (eV)
  ---------------------------------------------------
  free  energy   TOTEN  =       -12.04110728 eV
  energy  without entropy=      -12.04110728  energy(sigma->0) =      -12.04110728
  Edisp (eV):   -0.00178
  in kB      -0.03931    -0.03340    -0.06123    -0.00003    -0.00231     0.00130
  external pressure =       -0.04 kB  Pullay stress =        0.00 kB
 VOLUME and BASIS-vectors are now :
 -----------------------------------------------------------------------------
  energy-cutoff  :      600.00
  volume of cell :     1634.34
      direct lattice vectors                 reciprocal lattice vectors
    11.284980000 -0.000000000 -0.000000000     0.088613360 -0.000000000 -0.000000000
     0.000000000 11.338940000  0.000000000     0.000000000  0.088191665 -0.000000000
     0.000000000  0.000000000 12.772320000    -0.000000000 -0.000000000  0.078294311
  length of vectors
    11.284980000 11.338940000 12.772320000     0.088613360  0.088191665  0.078294311

VASP's OUTCAR for O2 gas, relaxed in r2SCAN+rVV10
  FREE ENERGIE OF THE ION-ELECTRON SYSTEM (eV)
  ---------------------------------------------------
  free  energy   TOTEN  =       -11.51831383 eV
  energy  without entropy=      -11.51831383  energy(sigma->0) =      -11.51831383
  in kB      -0.04052    -0.03480    -0.06120    -0.00007    -0.00222     0.00103
  external pressure =       -0.05 kB  Pullay stress =        0.00 kB
 VOLUME and BASIS-vectors are now :
 -----------------------------------------------------------------------------
  energy-cutoff  :      600.00
  volume of cell :     1634.34
      direct lattice vectors                 reciprocal lattice vectors
    11.284980000 -0.000000000 -0.000000000     0.088613360 -0.000000000 -0.000000000
     0.000000000 11.338940000  0.000000000     0.000000000  0.088191665 -0.000000000
     0.000000000  0.000000000 12.772320000     0.000000000 -0.000000000  0.078294311
  length of vectors
    11.284980000 11.338940000 12.772320000     0.088613360  0.088191665  0.078294311

VASP's OUTCAR for Xe gas, relaxed in r2SCAN+D3(BJ)
  FREE ENERGIE OF THE ION-ELECTRON SYSTEM (eV)
  ---------------------------------------------------
  free  energy   TOTEN  =       -23.80493258 eV
  energy  without entropy=      -23.80493258  energy(sigma->0) =      -23.80493258
 Edisp (eV)   -0.00039
  in kB      -0.00470    -0.00489    -0.00493    -0.00000     0.00000     0.00000
  external pressure =       -0.00 kB  Pullay stress =        0.00 kB
 VOLUME and BASIS-vectors are now :
 -----------------------------------------------------------------------------
  energy-cutoff  :      600.00
  volume of cell :     1441.88
      direct lattice vectors                 reciprocal lattice vectors
    11.000000000  0.000000000  0.000000000     0.090909091  0.000000000  0.000000000
     0.000000000 11.300000000  0.000000000     0.000000000  0.088495575  0.000000000
     0.000000000  0.000000000 11.600000000     0.000000000  0.000000000  0.086206897
  length of vectors
    11.000000000 11.300000000 11.600000000     0.090909091  0.088495575  0.086206897

VASP's OUTCAR for Xe gas, relaxed in r2SCAN+D4
  FREE ENERGIE OF THE ION-ELECTRON SYSTEM (eV)
  ---------------------------------------------------
  free  energy   TOTEN  =       -23.80491624 eV
  energy  without entropy=      -23.80491624  energy(sigma->0) =      -23.80491624
  Edisp (eV):   -0.00037
  in kB      -0.00465    -0.00484    -0.00489     0.00000     0.00000     0.00000
  external pressure =       -0.00 kB  Pullay stress =        0.00 kB
 VOLUME and BASIS-vectors are now :
 -----------------------------------------------------------------------------
  energy-cutoff  :      600.00
  volume of cell :     1441.88
      direct lattice vectors                 reciprocal lattice vectors
    11.000000000  0.000000000  0.000000000     0.090909091  0.000000000  0.000000000
     0.000000000 11.300000000  0.000000000     0.000000000  0.088495575  0.000000000
     0.000000000  0.000000000 11.600000000     0.000000000  0.000000000  0.086206897
  length of vectors
    11.000000000 11.300000000 11.600000000     0.090909091  0.088495575  0.086206897

VASP's OUTCAR for Xe gas, relaxed in r2SCAN+rVV10
  FREE ENERGIE OF THE ION-ELECTRON SYSTEM (eV)
  ---------------------------------------------------
  free  energy   TOTEN  =       -23.25471973 eV
  energy  without entropy=      -23.25471973  energy(sigma->0) =      -23.25471973
  in kB      -0.00454    -0.00475    -0.00482     0.00000     0.00000     0.00000
  external pressure =       -0.00 kB  Pullay stress =        0.00 kB
 VOLUME and BASIS-vectors are now :
 -----------------------------------------------------------------------------
  energy-cutoff  :      600.00
  volume of cell :     1441.88
      direct lattice vectors                 reciprocal lattice vectors
    11.000000000  0.000000000  0.000000000     0.090909091  0.000000000  0.000000000
     0.000000000 11.300000000  0.000000000     0.000000000  0.088495575  0.000000000
     0.000000000  0.000000000 11.600000000     0.000000000  0.000000000  0.086206897
  length of vectors
    11.000000000 11.300000000 11.600000000     0.090909091  0.088495575  0.086206897
